# Thermal conductivity of the lattice: NaCr3Cl8O, polymorph S54

The nominal charges in NaCr3Cl8O are Na +1, Cr +3, Cl -1 and O -2.

Thermal conductivity of the lattice of polymorph S54, from three-phonon and isotope scattering in the learned potential (phono3py, relaxation times, with the terms between branches)
| T (K) | Mean over directions (W/(m K)) | Share from coherence between branches |
| --- | --- | --- |
| 100 | 2.77 | 5% |
| 200 | 1.54 | 16% |
| 300 | 1.17 | 27% |
| 600 | 0.815 | 47% |
| 900 | 0.695 | 58% |

At 300 K, in W/(m K)
| Mean | Error bar | Along a | Along b | Along c | Mean with 30 nm grains |
| --- | --- | --- | --- | --- | --- |
| 1.2 | ±0.3 | 1.19 | 1.13 | 1.25 | 0.924 |

Sources of the error bar of S54, added in quadrature
| Source | Arithmetic | Change (W/(m K)) |
| --- | --- | --- |
| Mesh, carried on to an endless one | (1.172 − 1.069)/(∛(243/108) − 1) | 0.332 |
| Range of the constants | 1.041 − 1.069 | −0.028 |

Diffusivity κ/C and effusivity √(κC) of S54, from the mean conductivity and the harmonic heat capacity
| T (K) | κ (W/(m K)) | C (MJ/(m³ K)) | Diffusivity (mm²/s) | Effusivity (W √s/(m² K)) |
| --- | --- | --- | --- | --- |
| 100 | 2.77 | 0.991 | 2.79 | 1660 |
| 300 | 1.17 | 1.77 | 0.662 | 1440 |
| 600 | 0.815 | 1.93 | 0.422 | 1250 |

The modes of S54 at 300 K, with medians weighted by the heat carried as particles
| Median frequency (THz) | Speed (km/s) | Lifetime (ps) | Mean free path (nm) |
| --- | --- | --- | --- |
| 1.3 | 2.14 | 4.5 | 11 |

Anharmonicity of S54
| T (K) | Width ÷ frequency, capped at 100%, mean by heat capacity | Heat capacity in overdamped modes | Anharmonic share of the rms force |
| --- | --- | --- | --- |
| 100 | 0.9% | 0.0% | 17% |
| 300 | 2.3% | 0.0% | 25% |
| 600 | 4.5% | 0.0% | 43% |

Limits and warnings
The bar is the mean's alone, and covers the mesh and the range of the third-order constants, but those constants weren't tested against DFT for S54. It doesn't cover the harmonic supercell's size, four-phonon scattering, the shift of frequencies with temperature or defects, which may matter more.
The potential has no spins, so magnetic order, its heat capacity and its coupling to the lattice are left out.
In S54 43% of the rms force at 600 K isn't harmonic, so its values at that temperature and above are rough.
For Na in S54 58% of the rms force isn't harmonic at 300 K, so that element's motion is rough from there.
No separate long-range electric term is added to the phonons, so the splitting of longitudinal from transverse optical modes is missing at Γ and rough near it.
The values are for a perfect crystal, and assume that the phase survives at each temperature.

Wall time and hardware
The test of anharmonicity, the third-order constants and phono3py's three runs, in the learned potential, for S54 (26 atoms in the cell): 827 s on one H100 and 20 CPU cores, both shared with up to five other calculations.


The mesh misses the longest sound waves, which its part of the bar doesn't cover. In other structures that left the conductivity
  too low as a rule, most of all when cold.

By direction the mesh's error is larger. At 300 K, the run with sampled wave vectors gives 1.47 ± 0.05, 1.01 ± 0.03 and 1.59 ±
  0.06 W/(m K) along a, b and c of S54, against 1.19, 1.13 and 1.25.